# A search for the first reaction for S8: In4TeCl16

Its self-consistent runs, the preliminary ones and those for corrections included. Energies and band edges depend on the cutoff and k-points, and different programs and functionals share no zero
| Program | Functional | Cutoff (eV) | Cell | Å³/atom | k-points | Energy (eV) | Pressure (GPa) | Largest force (eV/Å) |
| --- | --- | --- | --- | --- | --- | --- | --- | --- |
| VASP | r2scan+rvv10 (spin) | 500 | In2Cl6 | 28.165 | 10 | −90.39908 |  | 0.0186 |
| VASP | r2scan+rvv10 | 600 | In2Cl6 | 26.297 | 7 | −90.45019 | −0.010 | 0.0026 |
| VASP | r2scan+rvv10 | 600 | In2Cl6 | 26.297 | 33 | −90.45183 | 0.076 | 0.0034 |
| VASP | r2scan+rvv10 (spin) | 500 | Te8Cl32 | 33.565 | 4 | −416.43815 |  | 0.1289 |
| VASP | r2scan+rvv10 | 600 | Te8Cl32 | 29.219 | 2 | −417.06183 | −0.003 | 0.0088 |
| VASP | r2scan+rvv10 | 600 | Te8Cl32 | 29.219 | 8 | −417.07422 | 0.060 | 0.0093 |
| VASP | r2scan+rvv10 | 600 | O1H2 | 650.000 | 1 | −15.06425 | −0.002 | 0.0013 |
| VASP | r2scan+rvv10 | 600 | O1H2 | 650.000 | 1 | −15.06427 | −0.002 | 0.0012 |
| VASP | r2scan+rvv10 (spin) | 500 | H24O12 | 7.553 | 6 | −189.25167 |  | 0.1471 |
| VASP | r2scan+rvv10 | 600 | H24O12 | 7.623 | 6 | −189.36414 | 0.038 | 0.0126 |
| VASP | r2scan+rvv10 | 600 | H24O12 | 7.623 | 16 | −189.36346 | −0.243 | 0.0133 |
| VASP | r2scan+rvv10 (spin) | 500 | H24O12 | 7.799 | 6 | −189.14530 |  | 0.1302 |
| VASP | r2scan+rvv10 | 600 | H24O12 | 7.701 | 6 | −189.29031 | 0.011 | 0.0062 |
| VASP | r2scan+rvv10 | 600 | H24O12 | 7.701 | 18 | −189.29003 | −0.193 | 0.0065 |
| VASP | r2scan+rvv10 (spin) | 500 | H8O4 | 6.227 | 12 | −63.04217 |  | 0.1829 |
| VASP | r2scan+rvv10 | 600 | H8O4 | 6.064 | 12 | −63.09340 | 0.126 | 0.0226 |
| VASP | r2scan+rvv10 | 600 | H8O4 | 6.064 | 40 | −63.09294 | −0.169 | 0.0225 |
| VASP | r2scan+rvv10 (spin) | 500 | Te12Cl4O22 | 16.530 | 4 | −494.97568 |  | 0.4191 |
| VASP | r2scan+rvv10 | 600 | Te12Cl4O22 | 16.029 | 4 | −495.13670 | 0.024 | 0.0344 |
| VASP | r2scan+rvv10 | 600 | Te12Cl4O22 | 16.029 | 12 | −495.13628 | 0.021 | 0.0326 |
| VASP | r2scan+rvv10 (spin) | 500 | Te2H36Cl12O16 | 12.236 | 5 | −401.20224 |  | 0.1836 |
| VASP | r2scan+rvv10 | 600 | Te2H36Cl12O16 | 11.621 | 4 | −401.50028 | 0.031 | 0.0136 |
| VASP | r2scan+rvv10 | 600 | Te2H36Cl12O16 | 11.621 | 14 | −401.53435 | −0.090 | 0.0264 |
